# Searches of neighbouring compositions: Bi3SbW3I32

DFT here is VASP in r²SCAN+rVV10. “The potential” is a learned interatomic potential.

W3I7, as DFT relaxed it:
P21/c; a 10.422, b 11.236, c 13.024, α 90.0, β 109.5, γ 90.0
W 4e 0.432 0.430 0.602
W 4e 0.554 0.634 0.591
W 4e 0.670 0.430 0.571
I 4e 0.926 0.168 0.189
I 4e 0.667 0.839 0.730
I 4e 0.969 0.100 0.553
I 4e 0.191 0.143 0.943
I 4e 0.701 0.143 0.877
I 4e 0.453 0.707 0.919
I 4e 0.662 0.005 0.278
W has 5 I at 2.78–2.92 Å; I–I contacts of 2.82 Å; W–W contacts of 2.64–2.67 Å.

The relaxation of W3I7 on the coarser k-mesh, printed by the script:
step    energy/eV  volume/Å³  force/(eV/Å)  pressure/GPa  cycles
   1   -1327.4541   1396.218        0.3375         0.881       9
   2  -1327.50682    1424.32        0.3391          0.59      11
   3  -1327.60265    1437.98        0.0375        -0.008      11

VASP's OSZICAR for W3I7, on the final 3×2×2 k-mesh:
       N       E                     dE             d eps       ncg     rms          rms(c)
DAV:   1    -0.132762926057E+04   -0.13276E+04   -0.11880E+01  3744   0.101E+01    0.118E+02
DAV:   2    -0.132761194514E+04    0.17315E-01   -0.46389E-01  4544   0.134E+00    0.703E+01
DAV:   3    -0.132762204450E+04   -0.10099E-01   -0.11796E-01  4512   0.808E-01    0.502E+00
DAV:   4    -0.132762217479E+04   -0.13030E-03   -0.13224E-02  4304   0.278E-01    0.785E-01
DAV:   5    -0.132762178715E+04    0.38764E-03   -0.18228E-03  4320   0.135E-01    0.591E-01
DAV:   6    -0.132762171871E+04    0.68447E-04   -0.14407E-03  4384   0.104E-01    0.340E-01
DAV:   7    -0.132762168769E+04    0.31019E-04   -0.30926E-04  3936   0.503E-02    0.104E-01
DAV:   8    -0.132762167765E+04    0.10043E-04   -0.77859E-05  3712   0.188E-02
   1 F= -.13276217E+04 E0= -.13276217E+04  d E =-.528539E-23

W3I10, as DFT relaxed it:
P-1; a 10.210, b 10.428, c 11.522, α 65.0, β 83.9, γ 65.0
W 2i 0.149 0.058 0.919
W 2i 0.926 0.171 0.044
W 2i 0.119 0.876 0.155
I 2i 0.626 0.851 0.196
I 2i 0.185 0.557 0.903
I 2i 0.326 0.675 0.372
I 2i 0.617 0.785 0.484
I 2i 0.893 0.986 0.297
I 2i 0.576 0.722 0.745
I 2i 0.360 0.749 0.032
I 2i 0.044 0.628 0.204
I 2i 0.798 0.888 0.873
I 2i 0.771 0.361 0.375
W has 5 I at 2.80–2.88 Å; I–I contacts of 2.81–3.10 Å; W–W contacts of 2.65–2.67 Å.

The relaxation of W3I10 on the coarser k-mesh, printed by the script:
step   energy/eV  volume/Å³  force/(eV/Å)  pressure/GPa  cycles
   1   -809.9542    970.194        0.3331         0.815       9
   2  -809.99649    989.721        0.3355         0.507      13
   3  -810.05415   1003.227        0.1095          0.01      11
   4   -810.0563   1003.808        0.0096        -0.002      12

VASP's OSZICAR for W3I10, on the final 3×3×3 k-mesh:
       N       E                     dE             d eps       ncg     rms          rms(c)
DAV:   1    -0.810071018659E+03   -0.81007E+03   -0.69793E+00  4128   0.940E+00    0.835E+01
DAV:   2    -0.810053876732E+03    0.17142E-01   -0.28006E-01  4824   0.136E+00    0.501E+01
DAV:   3    -0.810060678853E+03   -0.68021E-02   -0.67405E-02  4552   0.732E-01    0.318E+00
DAV:   4    -0.810060495387E+03    0.18347E-03   -0.64947E-03  4816   0.243E-01    0.556E-01
DAV:   5    -0.810060389567E+03    0.10582E-03   -0.11145E-03  4656   0.122E-01    0.377E-01
DAV:   6    -0.810060409927E+03   -0.20360E-04   -0.60981E-04  4712   0.904E-02    0.171E-01
DAV:   7    -0.810060386510E+03    0.23417E-04   -0.13329E-04  4488   0.443E-02    0.609E-02
DAV:   8    -0.810060384435E+03    0.20749E-05   -0.35516E-05  3840   0.159E-02
   1 F= -.81006038E+03 E0= -.81006038E+03  d E =-.212244E-20

W2I7, as DFT relaxed it:
P1; a 9.748, b 9.903, c 11.337, α 86.0, β 86.4, γ 70.4
W 0.389 0.567 0.357
W 0.524 0.493 0.675
W 0.287 0.674 0.566
W 0.628 0.391 0.457
W 0.366 0.394 0.541
W 0.549 0.669 0.484
I 0.848 0.861 0.169
I 0.030 0.884 0.649
I 0.279 0.624 0.124
I 0.117 0.422 0.115
I 0.626 0.433 0.908
I 0.525 0.170 0.981
I 0.251 0.499 0.765
I 0.438 0.929 0.038
I 0.985 0.200 0.081
I 0.229 0.184 0.583
I 0.694 0.871 0.450
I 0.088 0.196 0.840
I 0.110 0.574 0.434
I 0.889 0.184 0.378
I 0.449 0.785 0.708
I 0.660 0.569 0.260
I 0.303 0.864 0.375
I 0.801 0.488 0.599
I 0.469 0.272 0.322
I 0.616 0.199 0.648
I 0.935 0.849 0.929
W has 5 I at 2.76–2.87 Å; I–I contacts of 2.80–3.13 Å; W–W contacts of 2.64–2.74 Å.

The relaxation of W2I7 on the coarser k-mesh, printed by the script:
step   energy/eV  volume/Å³  force/(eV/Å)  pressure/GPa  cycles
   1  -833.82821    988.697        0.5798         0.878      21
   2   -833.8705   1008.596        0.5866         0.614      14
   3   -833.9608   1025.996        0.2308         0.007      14
   4  -833.96926   1027.964        0.0669         -0.03      12
   5  -833.97117   1029.656        0.0894         0.001      11
   6  -833.97837   1034.578        0.3651         0.013      13
   7  -833.93977   1050.614        0.4839         0.117      16
   8  -833.99737   1038.294        0.2827         0.017      15
   9  -833.99825   1042.295        0.1988        -0.017      12
  10  -834.00781   1037.361        0.0834        -0.011      14
  11     -834.01   1034.446        0.0464        -0.012      14
  12  -834.01116   1031.504         0.026        -0.011      14
  13  -834.03918   1031.504        0.1306        -0.035      21
  14  -834.02964   1011.006        0.1455         0.171      13
  15  -834.04659    1027.32        0.0335        -0.012      14

VASP's OSZICAR for W2I7, on the final 3×3×2 k-mesh:
       N       E                     dE             d eps       ncg     rms          rms(c)
DAV:   1     0.169461681845E+04    0.16946E+04   -0.11146E+05  6384   0.151E+03
DAV:   2    -0.601186436178E+03   -0.22958E+04   -0.22322E+04  7764   0.310E+02
DAV:   3    -0.888925498817E+03   -0.28774E+03   -0.28492E+03  7160   0.119E+02
DAV:   4    -0.897050924050E+03   -0.81254E+01   -0.80343E+01  7216   0.217E+01
DAV:   5    -0.897309237934E+03   -0.25831E+00   -0.25741E+00  7928   0.379E+00
DAV:   6    -0.897314805764E+03   -0.55678E-02   -0.55606E-02  7288   0.536E-01    0.985E+01
DAV:   7    -0.835120881812E+03    0.62194E+02   -0.10789E+01  6720   0.897E+00    0.782E+01
DAV:   8    -0.834603121728E+03    0.51776E+00   -0.20325E+01  6784   0.126E+01    0.207E+01
DAV:   9    -0.834418767459E+03    0.18435E+00   -0.30614E+00  6664   0.464E+00    0.997E+00
DAV:  10    -0.834024720850E+03    0.39405E+00   -0.15994E+00  6720   0.337E+00    0.550E+00
DAV:  11    -0.834029461478E+03   -0.47406E-02   -0.29693E-01  6624   0.130E+00    0.232E+00
DAV:  12    -0.834039666211E+03   -0.10205E-01   -0.27749E-02  6680   0.505E-01    0.120E+00
DAV:  13    -0.834045088014E+03   -0.54218E-02   -0.15515E-02  6416   0.374E-01    0.435E-01
DAV:  14    -0.834046146758E+03   -0.10587E-02   -0.43256E-03  7136   0.171E-01    0.327E-01
DAV:  15    -0.834046145298E+03    0.14601E-05   -0.67093E-04  6712   0.781E-02    0.223E-01
DAV:  16    -0.834046542660E+03   -0.39736E-03   -0.68912E-04  6240   0.747E-02    0.104E-01
DAV:  17    -0.834046552920E+03   -0.10260E-04   -0.76807E-05  7224   0.213E-02    0.630E-02
DAV:  18    -0.834046589451E+03   -0.36532E-04   -0.41409E-05  5824   0.193E-02    0.313E-02
DAV:  19    -0.834046592863E+03   -0.34113E-05   -0.11766E-05  3672   0.104E-02
   1 F= -.83404659E+03 E0= -.83404657E+03  d E =-.379506E-04  mag=     0.9994

W4I13, as DFT relaxed it:
P-1; a 9.343, b 9.424, c 9.544, α 103.4, β 106.1, γ 117.5
W 2i 0.982 0.094 0.885
W 2i 0.268 0.172 0.098
I 2i 0.898 0.235 0.652
I 2i 0.235 0.450 0.105
I 2i 0.641 0.386 0.260
I 2i 0.259 0.136 0.799
I 2i 0.735 0.128 0.965
I 2i 0.239 0.227 0.381
I 1f 0.500 0.000 0.500
W has 5 I at 2.73–2.95 Å; I–I contacts of 2.96 Å; W–W contacts of 2.51–2.60 Å.

The relaxation of W4I13 on the coarser k-mesh, printed by the script:
step   energy/eV  volume/Å³  force/(eV/Å)  pressure/GPa  cycles
   1  -530.36082    629.624        0.6041         0.852       5
   2   -530.3833    642.295        0.5722         0.619      19
   3  -530.45925    631.668        0.2009         0.569      18
   4  -530.49647    645.336        0.1308        -0.117      13
   5  -530.51045    645.311        0.0971        -0.114      12
   6  -530.53174    645.113        0.1418        -0.074      19
   7  -530.53193    645.113        0.1428        -0.074      22
   8  -530.52896     632.29        0.1498         0.113      11
   9  -530.54766    646.194        0.0573         -0.08      13
  10  -530.54842    646.372         0.055        -0.018      15
  11  -530.55363    646.409        0.0524        -0.005      12
  12   -530.5542    649.102        0.0174        -0.044      13

VASP's OSZICAR for W4I13, on the final 5×5×4 k-mesh:
       N       E                     dE             d eps       ncg     rms          rms(c)
DAV:   1     0.885292543846E+03    0.88529E+03   -0.72122E+04 23700   0.135E+03
DAV:   2    -0.434634548619E+03   -0.13199E+04   -0.12719E+04 28140   0.278E+02
DAV:   3    -0.569316857499E+03   -0.13468E+03   -0.13296E+03 26730   0.931E+01
DAV:   4    -0.572583885308E+03   -0.32670E+01   -0.32457E+01 27270   0.157E+01
DAV:   5    -0.572667461806E+03   -0.83576E-01   -0.83550E-01 27915   0.246E+00
DAV:   6    -0.572668500680E+03   -0.10389E-02   -0.10387E-02 27150   0.286E-01    0.793E+01
DAV:   7    -0.531163270465E+03    0.41505E+02   -0.70929E+00 25320   0.838E+00    0.670E+01
DAV:   8    -0.532855985347E+03   -0.16927E+01   -0.18973E+01 26055   0.137E+01    0.209E+01
DAV:   9    -0.530331030773E+03    0.25250E+01   -0.66346E+00 26970   0.878E+00    0.600E+00
DAV:  10    -0.530582242908E+03   -0.25121E+00   -0.21704E+00 25410   0.314E+00    0.445E+00
DAV:  11    -0.530525568668E+03    0.56674E-01   -0.44392E-02 27435   0.884E-01    0.255E+00
DAV:  12    -0.530541895556E+03   -0.16327E-01   -0.78603E-02 26205   0.974E-01    0.171E+00
DAV:  13    -0.530558232014E+03   -0.16336E-01   -0.26111E-02 25800   0.480E-01    0.148E+00
DAV:  14    -0.530563720724E+03   -0.54887E-02   -0.48845E-03 27825   0.208E-01    0.120E+00
DAV:  15    -0.530565521823E+03   -0.18011E-02   -0.79599E-02 26850   0.955E-01    0.124E+00
DAV:  16    -0.530573622656E+03   -0.81008E-02   -0.13193E-02 24375   0.320E-01    0.586E-01
DAV:  17    -0.530574330532E+03   -0.70788E-03   -0.46961E-04 27525   0.651E-02    0.500E-01
DAV:  18    -0.530575003691E+03   -0.67316E-03   -0.43448E-03 26640   0.221E-01    0.310E-01
DAV:  19    -0.530575618756E+03   -0.61506E-03   -0.11653E-03 26325   0.103E-01    0.192E-01
DAV:  20    -0.530575633190E+03   -0.14435E-04   -0.55256E-04 28815   0.707E-02    0.127E-01
DAV:  21    -0.530575865135E+03   -0.23195E-03   -0.56796E-04 28110   0.752E-02    0.809E-02
DAV:  22    -0.530575872056E+03   -0.69203E-05   -0.23609E-04 28365   0.433E-02    0.610E-02
DAV:  23    -0.530575889505E+03   -0.17449E-04   -0.35180E-05 25500   0.194E-02    0.634E-02
DAV:  24    -0.530575899282E+03   -0.97770E-05   -0.26263E-05 26160   0.172E-02    0.367E-02
DAV:  25    -0.530575896762E+03    0.25203E-05   -0.38669E-05 27180   0.185E-02
   1 F= -.53057590E+03 E0= -.53056748E+03  d E =-.168283E-01  mag=     0.9993

The lowest states of the two searches for W3I7, in the potential:
group  atoms  Å³/atom  meV/atom
P21/c     40    34.91       0.0
P1        40    34.01       6.7
P1        40    34.52      11.1
P-1       40    37.46      13.4
P-1       40    34.10      17.7
P-1       40    34.61      19.5
C2/c      40    33.38      24.6
P1        40    37.41      25.2
P-1       20    37.16      35.2
Cm        40    35.27      36.3
Cm        20    34.87      38.1
P1        40    38.75      43.0

The lowest of them:
P21/c; a 10.347, b 11.084, c 12.922, α 90.0, β 109.6, γ 90.0
W 4e 0.432 0.431 0.605
W 4e 0.555 0.638 0.590
W 4e 0.672 0.430 0.573
I 4e 0.929 0.167 0.193
I 4e 0.667 0.845 0.726
I 4e 0.971 0.100 0.553
I 4e 0.191 0.143 0.944
I 4e 0.701 0.148 0.879
I 4e 0.451 0.707 0.913
I 4e 0.663 0.000 0.279
W has 5 I at 2.76–2.89 Å; I–I contacts of 2.78 Å; W–W contacts of 2.65–2.69 Å.

The lowest of them:
P-1; a 9.426, b 9.766, c 9.851, α 100.0, β 109.0, γ 109.6
W 2i 0.107 0.428 0.392
W 2i 0.059 0.682 0.448
W 2i 0.801 0.405 0.322
I 2i 0.340 0.854 0.163
I 2i 0.248 0.323 0.209
I 2i 0.834 0.054 0.648
I 2i 0.485 0.746 0.968
I 2i 0.155 0.864 0.739
I 2i 0.381 0.710 0.522
I 2i 0.958 0.522 0.153
I 2i 0.738 0.665 0.370
W has 5 I at 2.72–2.91 Å; I–I contacts of 2.94–3.05 Å; W–W contacts of 2.66–2.69 Å.

The lowest states of the two searches for W3I10, in the potential:
group  atoms  Å³/atom  meV/atom
P-1       26    37.31       0.0
P-1       52    36.61       1.8
P-1       26    36.61       1.8
P-1       52    36.62       4.3
P-1       26    36.93       5.0
P-1       26    35.81       8.5
P1        52    37.17       8.7
P1        26    36.02      11.1
P-1       26    37.07      11.4
P-1       26    37.10      11.4
P1        52    37.03      13.0
P1        52    36.92      13.0

The lowest of them:
P-1; a 10.071, b 10.253, c 11.476, α 65.1, β 84.2, γ 65.1
W 2i 0.151 0.060 0.919
W 2i 0.925 0.175 0.044
W 2i 0.121 0.873 0.156
I 2i 0.623 0.849 0.196
I 2i 0.186 0.552 0.902
I 2i 0.329 0.673 0.374
I 2i 0.616 0.784 0.488
I 2i 0.893 0.987 0.295
I 2i 0.571 0.723 0.745
I 2i 0.363 0.746 0.033
I 2i 0.046 0.624 0.204
I 2i 0.796 0.887 0.874
I 2i 0.770 0.361 0.376
W has 5 I at 2.78–2.85 Å; I–I contacts of 2.78–3.13 Å; W–W contacts of 2.66–2.68 Å.

The lowest states of the two searches for W3I11, in the potential:
group  atoms  Å³/atom  meV/atom
P1        56    38.55       0.0
P1        28    37.94       2.2
P1        56    39.53       3.8
P1        56    38.43       4.9
P1        56    38.07       5.5
P1        28    38.36       5.6
P63/m     28    38.01      29.1
C2221     28    37.85      50.0
P1        28    37.82      52.3
Pbcn      56    38.43      53.6
Cc        28    38.33      54.3
P1        28    38.01      57.6

The lowest of them:
P1; a 12.610, b 13.023, c 15.344, α 94.2, β 104.8, γ 115.1
W 0.243 0.001 0.900
W 0.275 0.207 0.978
W 0.126 0.015 0.019
W 0.341 0.160 0.145
W 0.310 0.956 0.066
W 0.458 0.150 0.025
W 0.647 0.460 0.438
W 0.726 0.681 0.518
W 0.737 0.528 0.622
W 0.945 0.695 0.607
W 0.866 0.476 0.529
W 0.854 0.629 0.424
I 0.508 0.512 0.531
I 0.409 0.276 0.329
I 0.257 0.401 0.915
I 0.650 0.452 0.770
I 0.015 0.472 0.985
I 0.186 0.961 0.192
I 0.340 0.691 0.747
I 0.689 0.608 0.022
I 0.535 0.102 0.198
I 0.395 0.199 0.849
I 0.153 0.226 0.102
I 0.084 0.795 0.939
I 0.796 0.095 0.010
I 0.487 0.577 0.766
I 0.976 0.586 0.124
I 0.275 0.559 0.245
I 0.436 0.942 0.944
I 0.497 0.366 0.109
I 0.569 0.938 0.738
I 0.706 0.267 0.027
I 0.351 0.770 0.124
I 0.545 0.700 0.063
I 0.051 0.061 0.844
I 0.182 0.879 0.718
I 0.621 0.834 0.512
I 0.873 0.914 0.009
I 0.301 0.797 0.372
I 0.964 0.542 0.720
I 0.721 0.963 0.378
I 0.100 0.144 0.427
I 0.084 0.644 0.512
I 0.626 0.614 0.326
I 0.817 0.755 0.710
I 0.654 0.296 0.544
I 0.964 0.315 0.531
I 0.861 0.087 0.265
I 0.316 0.980 0.481
I 0.767 0.132 0.731
I 0.777 0.403 0.336
I 0.939 0.860 0.505
I 0.169 0.407 0.345
I 0.938 0.724 0.280
I 0.107 0.339 0.722
I 0.303 0.214 0.585
W has 5 I at 2.76–2.89 Å; I–I contacts of 2.71–3.15 Å; W–W contacts of 2.66–2.69 Å.

The lowest states of the two searches for W2I7, in the potential:
group  atoms  Å³/atom  meV/atom
P1        27    36.62       0.0
P1        27    37.73       1.2
P1        27    37.74       6.6
P1        27    37.51       7.9
P1        27    36.67       8.4
P1        27    36.64       9.7
P-1       18    37.31      47.8
C2/c      18    38.44      56.4
C2/c      54    38.59      56.7
Pnma      36    38.59      56.8
P-1       18    38.20      57.3
P1        18    40.37      63.1

The lowest of them:
P1; a 9.683, b 9.778, c 11.181, α 85.8, β 87.1, γ 69.5
W 0.389 0.567 0.355
W 0.526 0.495 0.674
W 0.284 0.681 0.567
W 0.632 0.383 0.461
W 0.364 0.393 0.543
W 0.552 0.671 0.486
I 0.845 0.856 0.168
I 0.025 0.897 0.642
I 0.279 0.624 0.120
I 0.119 0.420 0.114
I 0.630 0.436 0.910
I 0.523 0.170 0.986
I 0.250 0.504 0.764
I 0.437 0.929 0.042
I 0.990 0.193 0.080
I 0.220 0.187 0.582
I 0.695 0.874 0.445
I 0.093 0.193 0.837
I 0.109 0.581 0.431
I 0.890 0.169 0.382
I 0.448 0.791 0.706
I 0.663 0.562 0.263
I 0.304 0.868 0.372
I 0.806 0.484 0.599
I 0.469 0.270 0.325
I 0.613 0.194 0.654
I 0.932 0.853 0.929
W has 5 I at 2.77–2.83 Å; I–I contacts of 2.76–3.17 Å; W–W contacts of 2.67–2.69 Å.

The lowest states of the two searches for W4I13, in the potential:
group  atoms  Å³/atom  meV/atom
P-1       17    37.04       0.0
C2/m      17    37.07       0.0
P-1       17    37.49       2.6
P-1       34    36.58       4.3
P1        34    39.51       5.4
C2/m      17    36.90       6.1
P1        34    37.64       8.7
P1        34    39.53       9.2
P1        34    39.68      10.3
Pm        34    35.74      10.5
P1        34    39.67      11.3
P1        34    40.58      12.4

The lowest of them:
P-1; a 9.294, b 9.410, c 9.415, α 103.5, β 105.0, γ 119.0
W 2i 0.976 0.105 0.869
W 2i 0.251 0.163 0.090
I 2i 0.899 0.246 0.646
I 2i 0.232 0.451 0.110
I 2i 0.629 0.390 0.244
I 2i 0.252 0.132 0.791
I 2i 0.729 0.124 0.963
I 2i 0.249 0.226 0.388
I 1f 0.500 0.000 0.500
W has 5 I at 2.73–2.86 Å; I–I contacts of 2.93 Å; W–W contacts of 2.54–2.58 Å.
